# A comparison of methods: Y2Si3Se3F30 (part 2 of 2)

The nominal charges in Y2Si3Se3F30 are Y +3, Si +4, Se +4 and F -1.

VASP's OUTCAR for polymorph S995, relaxed in r2SCAN+D3(BJ)
  FREE ENERGIE OF THE ION-ELECTRON SYSTEM (eV)
  ---------------------------------------------------
  free  energy   TOTEN  =      -316.96306578 eV
  energy  without entropy=     -316.96306578  energy(sigma->0) =     -316.96306578
 Edisp (eV)   -1.54011
  in kB      -3.50733    -3.58916    -3.66835    -0.05209     0.06866     0.18012
  external pressure =       -3.59 kB  Pullay stress =        0.00 kB
 VOLUME and BASIS-vectors are now :
 -----------------------------------------------------------------------------
  energy-cutoff  :      600.00
  volume of cell :      565.15
      direct lattice vectors                 reciprocal lattice vectors
     5.205445185  0.002745771  0.012653459     0.192146272 -0.001674742 -0.015986726
     0.050233504  5.725747339  0.003942643    -0.000071433  0.174656179 -0.008513398
     1.586065551  0.925131757 18.966185832    -0.000128177 -0.000035190  0.052737849
  length of vectors
     5.205461288  5.725969048 19.054859688     0.192817452  0.174863558  0.052738017

VASP's OUTCAR for polymorph S995, relaxed in r2SCAN+D4
  FREE ENERGIE OF THE ION-ELECTRON SYSTEM (eV)
  ---------------------------------------------------
  free  energy   TOTEN  =      -316.99847549 eV
  energy  without entropy=     -316.99847549  energy(sigma->0) =     -316.99847549
  Edisp (eV):   -1.57487
  in kB      -3.47960    -3.56266    -3.64969    -0.04825     0.06350     0.17652
  external pressure =       -3.56 kB  Pullay stress =        0.00 kB
 VOLUME and BASIS-vectors are now :
 -----------------------------------------------------------------------------
  energy-cutoff  :      600.00
  volume of cell :      565.43
      direct lattice vectors                 reciprocal lattice vectors
     5.207031100  0.002731365  0.012951323     0.192088686 -0.001673253 -0.015997740
     0.050231917  5.726911809  0.004151385    -0.000070407  0.174620972 -0.008519725
     1.587612384  0.925987299 18.965989388    -0.000131156 -0.000037079  0.052738749
  length of vectors
     5.207047923  5.727133607 19.054834531     0.192760968  0.174828700  0.052738925

VASP's OUTCAR for polymorph S995, relaxed in r2SCAN+rVV10
  FREE ENERGIE OF THE ION-ELECTRON SYSTEM (eV)
  ---------------------------------------------------
  free  energy   TOTEN  =      -306.22966074 eV
  energy  without entropy=     -306.22966074  energy(sigma->0) =     -306.22966074
  in kB      -3.37765    -3.46636    -3.22854     0.01190     0.06260     0.02648
  external pressure =       -3.36 kB  Pullay stress =        0.00 kB
 VOLUME and BASIS-vectors are now :
 -----------------------------------------------------------------------------
  energy-cutoff  :      600.00
  volume of cell :      547.90
      direct lattice vectors                 reciprocal lattice vectors
     5.146689845  0.001346654 -0.016820971     0.194246401 -0.001484160 -0.016409167
     0.045230292  5.703238889  0.019580700    -0.000071785  0.175366741 -0.007924508
     1.583105786  0.844038490 18.663952406     0.000175141 -0.000185318  0.053572744
  length of vectors
     5.146717509  5.703451850 18.749979848     0.194943910  0.175545711  0.053573351

VASP's OUTCAR for polymorph S1001, relaxed in r2SCAN+D3(BJ)
  FREE ENERGIE OF THE ION-ELECTRON SYSTEM (eV)
  ---------------------------------------------------
  free  energy   TOTEN  =      -316.92432478 eV
  energy  without entropy=     -316.92432478  energy(sigma->0) =     -316.92432478
 Edisp (eV)   -1.46477
  in kB      -2.64642    -2.19439    -2.14562     0.00629     0.00227    -0.14481
  external pressure =       -2.33 kB  Pullay stress =        0.00 kB
 VOLUME and BASIS-vectors are now :
 -----------------------------------------------------------------------------
  energy-cutoff  :      600.00
  volume of cell :      597.67
      direct lattice vectors                 reciprocal lattice vectors
     5.150923461 -0.003702986 -0.014809558     0.194195520  0.002866125  0.018612723
    -0.084933413  5.703844725  0.007831080     0.000194367  0.175290596  0.023773124
    -1.909251215 -2.757054658 20.344690583     0.000141286 -0.000065387  0.049157271
  length of vectors
     5.150946082  5.704482418 20.619239208     0.195106504  0.176895427  0.049157518

VASP's OUTCAR for polymorph S1001, relaxed in r2SCAN+D4
  FREE ENERGIE OF THE ION-ELECTRON SYSTEM (eV)
  ---------------------------------------------------
  free  energy   TOTEN  =      -316.95625518 eV
  energy  without entropy=     -316.95625518  energy(sigma->0) =     -316.95625518
  Edisp (eV):   -1.49824
  in kB      -3.18486    -2.30378    -2.44218    -0.00382    -0.04986     0.09500
  external pressure =       -2.64 kB  Pullay stress =        0.00 kB
 VOLUME and BASIS-vectors are now :
 -----------------------------------------------------------------------------
  energy-cutoff  :      600.00
  volume of cell :      596.65
      direct lattice vectors                 reciprocal lattice vectors
     5.160585205 -0.003343576 -0.015602213     0.193834839  0.002861350  0.018691804
    -0.084678878  5.698360276  0.005816052     0.000185936  0.175467452  0.023897332
    -1.916092779 -2.761684636 20.292726840     0.000148978 -0.000048090  0.049286262
  length of vectors
     5.160609874  5.698992382 20.569226436     0.194755014  0.177087390  0.049286510

VASP's OUTCAR for polymorph S1001, relaxed in r2SCAN+rVV10
  FREE ENERGIE OF THE ION-ELECTRON SYSTEM (eV)
  ---------------------------------------------------
  free  energy   TOTEN  =      -306.13764013 eV
  energy  without entropy=     -306.13764013  energy(sigma->0) =     -306.13764013
  in kB      -3.63140    -3.78284    -4.39037     0.06742     0.06198    -0.20992
  external pressure =       -3.93 kB  Pullay stress =        0.00 kB
 VOLUME and BASIS-vectors are now :
 -----------------------------------------------------------------------------
  energy-cutoff  :      600.00
  volume of cell :      581.26
      direct lattice vectors                 reciprocal lattice vectors
     5.048678944  0.009035163 -0.024519579     0.197982703 -0.002323024 -0.019163566
     0.069050473  5.703327964  0.022012026    -0.000433720  0.175436646 -0.024658380
     1.987477601  2.842489830 20.188466458     0.000240930 -0.000194105  0.049536843
  length of vectors
     5.048746569  5.703788422 20.484237686     0.198921566  0.177161623  0.049537809

VASP's OUTCAR for polymorph S1063, relaxed in r2SCAN+D3(BJ)
  FREE ENERGIE OF THE ION-ELECTRON SYSTEM (eV)
  ---------------------------------------------------
  free  energy   TOTEN  =      -316.87902278 eV
  energy  without entropy=     -316.87902278  energy(sigma->0) =     -316.87902278
 Edisp (eV)   -1.50284
  in kB      -3.20710    -3.72686    -3.37256    -0.00995     0.10268     0.18367
  external pressure =       -3.44 kB  Pullay stress =        0.00 kB
 VOLUME and BASIS-vectors are now :
 -----------------------------------------------------------------------------
  energy-cutoff  :      600.00
  volume of cell :      581.49
      direct lattice vectors                 reciprocal lattice vectors
     5.196605282  0.004205197  0.009570446     0.192451845 -0.001875751 -0.009235409
     0.055546717  5.685169449  0.002826617    -0.000104050  0.175907608 -0.020795186
     0.967364558  2.327738886 19.685629122    -0.000093548 -0.000024346  0.050805954
  length of vectors
     5.196615796  5.685441504 19.846363809     0.192682443  0.177132541  0.050806046

VASP's OUTCAR for polymorph S1063, relaxed in r2SCAN+D4
  FREE ENERGIE OF THE ION-ELECTRON SYSTEM (eV)
  ---------------------------------------------------
  free  energy   TOTEN  =      -316.90918577 eV
  energy  without entropy=     -316.90918577  energy(sigma->0) =     -316.90918577
  Edisp (eV):   -1.53222
  in kB      -3.17415    -3.68298    -3.34799    -0.00948     0.09435     0.18725
  external pressure =       -3.40 kB  Pullay stress =        0.00 kB
 VOLUME and BASIS-vectors are now :
 -----------------------------------------------------------------------------
  energy-cutoff  :      600.00
  volume of cell :      581.70
      direct lattice vectors                 reciprocal lattice vectors
     5.197621090  0.004171882  0.009982936     0.192414984 -0.001874111 -0.009251630
     0.055519982  5.686702968  0.002741560    -0.000101214  0.175859832 -0.020794695
     0.969091171  2.328052242 19.683519560    -0.000097573 -0.000023544  0.050811511
  length of vectors
     5.197632351  5.686974646 19.844392337     0.192646388  0.177085037  0.050811610

VASP's OUTCAR for polymorph S1063, relaxed in r2SCAN+rVV10
  FREE ENERGIE OF THE ION-ELECTRON SYSTEM (eV)
  ---------------------------------------------------
  free  energy   TOTEN  =      -306.10854657 eV
  energy  without entropy=     -306.10854657  energy(sigma->0) =     -306.10854657
  in kB      -3.14620    -3.14068    -3.10352    -0.03297     0.08603    -0.01615
  external pressure =       -3.13 kB  Pullay stress =        0.00 kB
 VOLUME and BASIS-vectors are now :
 -----------------------------------------------------------------------------
  energy-cutoff  :      600.00
  volume of cell :      563.29
      direct lattice vectors                 reciprocal lattice vectors
     5.133202461  0.003209622  0.006486995     0.194822218 -0.001556237 -0.008770452
     0.046716172  5.652730255  0.034702722    -0.000085522  0.177028635 -0.019915663
     0.892030175  2.185985222 19.427206009    -0.000064901 -0.000315706  0.051512710
  length of vectors
     5.133207564  5.653029808 19.570145184     0.195025740  0.178145386  0.051513718

VASP's OUTCAR for SeF4, relaxed in r2SCAN+D3(BJ)
  FREE ENERGIE OF THE ION-ELECTRON SYSTEM (eV)
  ---------------------------------------------------
  free  energy   TOTEN  =      -143.83065167 eV
  energy  without entropy=     -143.83065167  energy(sigma->0) =     -143.83065167
 Edisp (eV)   -0.79151
  in kB      -2.86811    -3.30208    -3.15491     0.00000     0.00000     0.00000
  external pressure =       -3.11 kB  Pullay stress =        0.00 kB
 VOLUME and BASIS-vectors are now :
 -----------------------------------------------------------------------------
  energy-cutoff  :      600.00
  volume of cell :      301.00
      direct lattice vectors                 reciprocal lattice vectors
     4.814691354  0.000000000  0.000000000     0.207697633  0.000000000  0.000000000
     0.000000000  5.475026678  0.000000000     0.000000000  0.182647512  0.000000000
     0.000000000  0.000000000 11.418753391     0.000000000  0.000000000  0.087575234
  length of vectors
     4.814691354  5.475026678 11.418753391     0.207697633  0.182647512  0.087575234

VASP's OUTCAR for SeF4, relaxed in r2SCAN+D4
  FREE ENERGIE OF THE ION-ELECTRON SYSTEM (eV)
  ---------------------------------------------------
  free  energy   TOTEN  =      -143.88833328 eV
  energy  without entropy=     -143.88833328  energy(sigma->0) =     -143.88833328
  Edisp (eV):   -0.84683
  in kB      -3.24014    -3.22566    -3.18866     0.00000     0.00000     0.00000
  external pressure =       -3.22 kB  Pullay stress =        0.00 kB
 VOLUME and BASIS-vectors are now :
 -----------------------------------------------------------------------------
  energy-cutoff  :      600.00
  volume of cell :      301.76
      direct lattice vectors                 reciprocal lattice vectors
     4.822913035  0.000000000  0.000000000     0.207343569  0.000000000  0.000000000
     0.000000000  5.475553416  0.000000000     0.000000000  0.182629941  0.000000000
     0.000000000  0.000000000 11.426696295     0.000000000  0.000000000  0.087514359
  length of vectors
     4.822913035  5.475553416 11.426696295     0.207343569  0.182629941  0.087514359

VASP's OUTCAR for SiF4, relaxed in r2SCAN+D3(BJ)
  FREE ENERGIE OF THE ION-ELECTRON SYSTEM (eV)
  ---------------------------------------------------
  free  energy   TOTEN  =       -38.21476965 eV
  energy  without entropy=      -38.21476965  energy(sigma->0) =      -38.21476965
 Edisp (eV)   -0.16725
  in kB      -2.90902    -2.90902    -2.90902     0.00000    -0.00000     0.00000
  external pressure =       -2.91 kB  Pullay stress =        0.00 kB
 VOLUME and BASIS-vectors are now :
 -----------------------------------------------------------------------------
  energy-cutoff  :      600.00
  volume of cell :       74.36
      direct lattice vectors                 reciprocal lattice vectors
    -2.649078805  2.649078805  2.649078805    -0.000000000  0.188744857  0.188744857
     2.649078805 -2.649078805  2.649078805     0.188744857 -0.000000000  0.188744857
     2.649078805  2.649078805 -2.649078805     0.188744857  0.188744857 -0.000000000
  length of vectors
     4.588339083  4.588339083  4.588339083     0.266925536  0.266925536  0.266925536

VASP's OUTCAR for SiF4, relaxed in r2SCAN+D4
  FREE ENERGIE OF THE ION-ELECTRON SYSTEM (eV)
  ---------------------------------------------------
  free  energy   TOTEN  =       -38.24573659 eV
  energy  without entropy=      -38.24573659  energy(sigma->0) =      -38.24573659
  Edisp (eV):   -0.19896
  in kB      -3.03337    -3.03337    -3.03337     0.00000    -0.00000    -0.00000
  external pressure =       -3.03 kB  Pullay stress =        0.00 kB
 VOLUME and BASIS-vectors are now :
 -----------------------------------------------------------------------------
  energy-cutoff  :      600.00
  volume of cell :       74.06
      direct lattice vectors                 reciprocal lattice vectors
    -2.645442150  2.645442150  2.645442150    -0.000000000  0.189004322  0.189004322
     2.645442150 -2.645442150  2.645442150     0.189004322 -0.000000000  0.189004322
     2.645442150  2.645442150 -2.645442150     0.189004322  0.189004322 -0.000000000
  length of vectors
     4.582040212  4.582040212  4.582040212     0.267292476  0.267292476  0.267292476

VASP's OUTCAR for YSiF7, relaxed in r2SCAN+D3(BJ)
  FREE ENERGIE OF THE ION-ELECTRON SYSTEM (eV)
  ---------------------------------------------------
  free  energy   TOTEN  =      -345.34603751 eV
  energy  without entropy=     -345.34603751  energy(sigma->0) =     -345.34603751
 Edisp (eV)   -1.91967
  in kB      -4.85623    -4.86010    -4.67570     0.00000     0.00000     0.01744
  external pressure =       -4.80 kB  Pullay stress =        0.00 kB
 VOLUME and BASIS-vectors are now :
 -----------------------------------------------------------------------------
  energy-cutoff  :      600.00
  volume of cell :      433.87
      direct lattice vectors                 reciprocal lattice vectors
     0.000000000 -5.140575571  0.000000000     0.000000000 -0.194530746  0.000000000
    -8.480586044  0.000000000 -0.010619116    -0.117961603  0.000000000  0.036116070
    -3.048268156  0.000000000 -9.956194032     0.000125816  0.000000000 -0.100478508
  length of vectors
     5.140575571  8.480592692 10.412383894     0.194530746  0.123366568  0.100478587

VASP's OUTCAR for YSiF7, relaxed in r2SCAN+D4
  FREE ENERGIE OF THE ION-ELECTRON SYSTEM (eV)
  ---------------------------------------------------
  free  energy   TOTEN  =      -345.10695051 eV
  energy  without entropy=     -345.10695051  energy(sigma->0) =     -345.10695051
  Edisp (eV):   -1.67755
  in kB      -4.85809    -4.82226    -4.64812     0.00000     0.00000     0.01357
  external pressure =       -4.78 kB  Pullay stress =        0.00 kB
 VOLUME and BASIS-vectors are now :
 -----------------------------------------------------------------------------
  energy-cutoff  :      600.00
  volume of cell :      434.63
      direct lattice vectors                 reciprocal lattice vectors
     0.000000000 -5.146167415  0.000000000     0.000000000 -0.194319368  0.000000000
    -8.483127775  0.000000000 -0.011845649    -0.117931486  0.000000000  0.036120234
    -3.050615466  0.000000000 -9.960168397     0.000140256  0.000000000 -0.100442867
  length of vectors
     5.146167415  8.483136045 10.416871373     0.194319368  0.123338991  0.100442965

VASP's OUTCAR for SiF4 gas, relaxed in r2SCAN+D3(BJ)
  FREE ENERGIE OF THE ION-ELECTRON SYSTEM (eV)
  ---------------------------------------------------
  free  energy   TOTEN  =       -37.83257885 eV
  energy  without entropy=      -37.83257885  energy(sigma->0) =      -37.83257885
 Edisp (eV)   -0.01628
  in kB      -0.05242    -0.03603    -0.05875     0.00118     0.00016     0.00239
  external pressure =       -0.05 kB  Pullay stress =        0.00 kB
 VOLUME and BASIS-vectors are now :
 -----------------------------------------------------------------------------
  energy-cutoff  :      600.00
  volume of cell :     2550.85
      direct lattice vectors                 reciprocal lattice vectors
    13.446910000  0.000000000 -0.000000000     0.074366527 -0.000000000 -0.000000000
     0.000000000 13.725350000  0.000000000    -0.000000000  0.072857887 -0.000000000
     0.000000000  0.000000000 13.820970000     0.000000000 -0.000000000  0.072353822
  length of vectors
    13.446910000 13.725350000 13.820970000     0.074366527  0.072857887  0.072353822

VASP's OUTCAR for SiF4 gas, relaxed in r2SCAN+D4
  FREE ENERGIE OF THE ION-ELECTRON SYSTEM (eV)
  ---------------------------------------------------
  free  energy   TOTEN  =       -37.83596627 eV
  energy  without entropy=      -37.83596627  energy(sigma->0) =      -37.83596627
  Edisp (eV):   -0.01967
  in kB      -0.05236    -0.03586    -0.05872     0.00105     0.00018     0.00239
  external pressure =       -0.05 kB  Pullay stress =        0.00 kB
 VOLUME and BASIS-vectors are now :
 -----------------------------------------------------------------------------
  energy-cutoff  :      600.00
  volume of cell :     2550.85
      direct lattice vectors                 reciprocal lattice vectors
    13.446910000  0.000000000 -0.000000000     0.074366527 -0.000000000 -0.000000000
     0.000000000 13.725350000  0.000000000    -0.000000000  0.072857887 -0.000000000
     0.000000000  0.000000000 13.820970000     0.000000000 -0.000000000  0.072353822
  length of vectors
    13.446910000 13.725350000 13.820970000     0.074366527  0.072857887  0.072353822

VASP's OUTCAR for SiF4 gas, relaxed in r2SCAN+rVV10
  FREE ENERGIE OF THE ION-ELECTRON SYSTEM (eV)
  ---------------------------------------------------
  free  energy   TOTEN  =       -36.4236087356 eV
  energy  without entropy=      -36.4236087356  energy(sigma->0) =      -36.42360874
  in kB       -0.0711175     -0.0520893     -0.0768412      0.0004310     -0.0014620      0.0023500
  external PRESSURE =      -0.0666827 kB  Pullay stress =       0.0000000 kB
 VOLUME and BASIS-vectors are now :
 -----------------------------------------------------------------------------
  energy-cutoff  :      600.00
  volume of cell :     2550.85
      direct lattice vectors                 reciprocal lattice vectors
    13.446910000  0.000000000  0.000000000     0.074366527 -0.000000000 -0.000000000
     0.000000000 13.725350000  0.000000000    -0.000000000  0.072857887 -0.000000000
     0.000000000  0.000000000 13.820970000    -0.000000000 -0.000000000  0.072353822
  length of vectors
    13.446910000 13.725350000 13.820970000     0.074366527  0.072857887  0.072353822

VASP's OUTCAR for YF3, relaxed in r2SCAN+D3(BJ)
  FREE ENERGIE OF THE ION-ELECTRON SYSTEM (eV)
  ---------------------------------------------------
  free  energy   TOTEN  =      -191.38371506 eV
  energy  without entropy=     -191.38371506  energy(sigma->0) =     -191.38371506
 Edisp (eV)   -1.13654
  in kB      -3.59556    -3.77331    -3.64246     0.00000     0.00000     0.00000
  external pressure =       -3.67 kB  Pullay stress =        0.00 kB
 VOLUME and BASIS-vectors are now :
 -----------------------------------------------------------------------------
  energy-cutoff  :      600.00
  volume of cell :      190.33
      direct lattice vectors                 reciprocal lattice vectors
     0.000000000  0.000000000  4.359068705     0.000000000  0.000000000  0.229406799
     6.372443798  0.000000000  0.000000000     0.156925668  0.000000000  0.000000000
     0.000000000  6.851676811  0.000000000     0.000000000  0.145949674  0.000000000
  length of vectors
     4.359068705  6.372443798  6.851676811     0.229406799  0.156925668  0.145949674

VASP's OUTCAR for YF3, relaxed in r2SCAN+D4
  FREE ENERGIE OF THE ION-ELECTRON SYSTEM (eV)
  ---------------------------------------------------
  free  energy   TOTEN  =      -191.09484238 eV
  energy  without entropy=     -191.09484238  energy(sigma->0) =     -191.09484238
  Edisp (eV):   -0.84563
  in kB      -3.55274    -3.74822    -3.53705     0.00000     0.00000     0.00000
  external pressure =       -3.61 kB  Pullay stress =        0.00 kB
 VOLUME and BASIS-vectors are now :
 -----------------------------------------------------------------------------
  energy-cutoff  :      600.00
  volume of cell :      190.74
      direct lattice vectors                 reciprocal lattice vectors
     0.000000000  0.000000000  4.364862695     0.000000000  0.000000000  0.229102281
     6.373706808  0.000000000  0.000000000     0.156894572  0.000000000  0.000000000
     0.000000000  6.856231377  0.000000000     0.000000000  0.145852721  0.000000000
  length of vectors
     4.364862695  6.373706808  6.856231377     0.229102281  0.156894572  0.145852721

VASP's OUTCAR for YF3, relaxed in r2SCAN+rVV10
  FREE ENERGIE OF THE ION-ELECTRON SYSTEM (eV)
  ---------------------------------------------------
  free  energy   TOTEN  =      -186.5521502602 eV
  energy  without entropy=     -186.5521502602  energy(sigma->0) =     -186.55215026
  in kB       -3.8092120     -3.5866534     -3.4408643      0.0000000      0.0000000      0.0000000
  external PRESSURE =      -3.6122432 kB  Pullay stress =       0.0000000 kB
 VOLUME and BASIS-vectors are now :
 -----------------------------------------------------------------------------
  energy-cutoff  :      600.00
  volume of cell :      189.64
      direct lattice vectors                 reciprocal lattice vectors
     0.000000000  0.000000000  4.343758250     0.000000000  0.000000000  0.230215390
     6.379809044  0.000000000  0.000000000     0.156744503  0.000000000  0.000000000
     0.000000000  6.843301521  0.000000000     0.000000000  0.146128297  0.000000000
  length of vectors
     4.343758250  6.379809044  6.843301521     0.230215390  0.156744503  0.146128297

VASP's OUTCAR for SeF4 gas, relaxed in r2SCAN+D3(BJ)
  FREE ENERGIE OF THE ION-ELECTRON SYSTEM (eV)
  ---------------------------------------------------
  free  energy   TOTEN  =       -35.30487514 eV
  energy  without entropy=      -35.30487514  energy(sigma->0) =      -35.30487514
 Edisp (eV)   -0.01842
  in kB      -0.03045    -0.04605    -0.06144     0.00170    -0.00075     0.00501
  external pressure =       -0.05 kB  Pullay stress =        0.00 kB
 VOLUME and BASIS-vectors are now :
 -----------------------------------------------------------------------------
  energy-cutoff  :      600.00
  volume of cell :     2532.71
      direct lattice vectors                 reciprocal lattice vectors
    13.280410000 -0.000000000 -0.000000000     0.075298880 -0.000000000 -0.000000000
     0.000000000 13.490140000 -0.000000000     0.000000000  0.074128215  0.000000000
     0.000000000 -0.000000000 14.137010000     0.000000000  0.000000000  0.070736316
  length of vectors
    13.280410000 13.490140000 14.137010000     0.075298880  0.074128215  0.070736316

VASP's OUTCAR for SeF4 gas, relaxed in r2SCAN+D4
  FREE ENERGIE OF THE ION-ELECTRON SYSTEM (eV)
  ---------------------------------------------------
  free  energy   TOTEN  =       -35.30767051 eV
  energy  without entropy=      -35.30767051  energy(sigma->0) =      -35.30767051
  Edisp (eV):   -0.02122
  in kB      -0.03060    -0.04612    -0.06160     0.00170    -0.00076     0.00498
  external pressure =       -0.05 kB  Pullay stress =        0.00 kB
 VOLUME and BASIS-vectors are now :
 -----------------------------------------------------------------------------
  energy-cutoff  :      600.00
  volume of cell :     2532.71
      direct lattice vectors                 reciprocal lattice vectors
    13.280410000 -0.000000000 -0.000000000     0.075298880 -0.000000000 -0.000000000
     0.000000000 13.490140000 -0.000000000     0.000000000  0.074128215  0.000000000
     0.000000000 -0.000000000 14.137010000     0.000000000  0.000000000  0.070736316
  length of vectors
    13.280410000 13.490140000 14.137010000     0.075298880  0.074128215  0.070736316

VASP's OUTCAR for SeF4 gas, relaxed in r2SCAN+rVV10
  FREE ENERGIE OF THE ION-ELECTRON SYSTEM (eV)
  ---------------------------------------------------
  free  energy   TOTEN  =       -33.8297426067 eV
  energy  without entropy=      -33.8297426067  energy(sigma->0) =      -33.82974261
  in kB       -0.0326118     -0.0500627     -0.0618309      0.0022432     -0.0006205     -0.0000744
  external PRESSURE =      -0.0481684 kB  Pullay stress =       0.0000000 kB
 VOLUME and BASIS-vectors are now :
 -----------------------------------------------------------------------------
  energy-cutoff  :      600.00
  volume of cell :     2532.71
      direct lattice vectors                 reciprocal lattice vectors
    13.280410000  0.000000000  0.000000000     0.075298880 -0.000000000 -0.000000000
     0.000000000 13.490140000 -0.000000000     0.000000000  0.074128215  0.000000000
     0.000000000 -0.000000000 14.137010000     0.000000000  0.000000000  0.070736316
  length of vectors
    13.280410000 13.490140000 14.137010000     0.075298880  0.074128215  0.070736316
